# A molecule's splitting by DFT for F1-1: SrNb5Pt3

Its self-consistent runs, the preliminary ones and those for corrections included. Energies and band edges depend on the cutoff and k-points, and different programs and functionals share no zero. A gap that is reported also takes in k-points off these meshes
| Program | Functional | Cutoff (eV) | Cell | Å³/atom | k-points | Energy (eV) | Band edges on its mesh (eV) | Pressure (GPa) | Largest force (eV/Å) |
| --- | --- | --- | --- | --- | --- | --- | --- | --- | --- |
| Our DFT code | r2scan | 500 | Sr4Nb20Pt12 | 18.642 | 10 | −255950.58587 |  | 1.401 | 0.0425 |
| Our DFT code | r2scan | 500 | Sr4Nb20Pt12 | 18.822 | 31 | −255950.56393 |  | −0.000 | 0.0034 |
| Our DFT code | r2scan | 500 | Sr4Nb20Pt12 | 18.822 | 82 | −255950.57589 |  | −0.014 | 0.0440 |
| Our DFT code | r2scan | 500 | Sr4Pt12Nb20 | 37.329 | 20 | −255946.44734 |  | −0.891 | 0.4404 |
| Our DFT code | r2scan | 500 | C1O2 | 650.000 | 1 | −1387.52014 | −9.2876 −0.2810 | 0.000 | 0.0032 |
| Our DFT code | r2scan | 500 | Sr4Pt12Nb20C1O2 | 34.457 | 10 | −257334.92757 |  | −0.605 | 0.6967 |
| Our DFT code | r2scan | 500 | Sr4Pt12Nb20 | 37.329 | 10 | −255946.42296 |  | −0.906 | 0.4588 |
| Our DFT code | r2scan | 500 | Sr4Pt12Nb20C1O2 | 34.457 | 10 | −257334.82751 |  | −0.864 | 0.9416 |
| Our DFT code | r2scan | 500 | Sr4Pt12Nb20 | 37.329 | 10 | −255946.42299 |  | −0.906 | 0.4587 |
| Our DFT code | r2scan | 500 | Sr4Pt12Nb20C1O2 | 34.457 | 10 | −257334.80766 |  | −0.727 | 0.7123 |
| Our DFT code | r2scan | 500 | Sr4Pt12Nb20C1O2 | 34.457 | 10 | −257334.77091 |  | −0.768 | 0.6956 |
| Our DFT code | r2scan | 500 | Sr4Pt12Nb20C1O2 | 34.457 | 10 | −257334.70601 |  | −0.569 | 0.7779 |
| Our DFT code | r2scan | 500 | Sr4Pt12Nb20C1O2 | 34.457 | 10 | −257334.62469 |  | −0.697 | 0.6859 |
| Our DFT code | r2scan | 500 | Sr4Pt12Nb20C1O2 | 34.457 | 10 | −257334.95697 |  | −0.689 | 0.6688 |
| Our DFT code | r2scan | 500 | Sr4Pt12Nb20C1O2 | 34.457 | 10 | −257334.96146 |  | −0.665 | 0.6648 |
| Our DFT code | r2scan | 500 | Sr4Pt12Nb20C1O2 | 34.457 | 10 | −257334.96538 |  | −0.646 | 0.6574 |
| Our DFT code | r2scan | 500 | Sr4Pt12Nb20C1O2 | 34.457 | 10 | −257334.96784 |  | −0.655 | 0.6418 |
| Our DFT code | r2scan | 500 | Sr4Pt12Nb20C1O2 | 34.457 | 10 | −257334.96965 |  | −0.642 | 0.6340 |
| Our DFT code | r2scan | 500 | Sr4Pt12Nb20C1O2 | 34.457 | 10 | −257334.97077 |  | −0.644 | 0.6263 |
| Our DFT code | r2scan | 500 | Sr4Pt12Nb20C1O2 | 34.457 | 10 | −257334.97141 |  | −0.642 | 0.6202 |
| Our DFT code | r2scan | 500 | Sr4Pt12Nb20C1O2 | 34.457 | 10 | −257335.01786 |  | −0.563 | 0.6413 |
| Our DFT code | r2scan | 500 | Sr4Pt12Nb20C1O2 | 34.457 | 10 | −257333.96680 |  | −0.970 | 0.7377 |
| Our DFT code | r2scan | 500 | Sr4Pt12Nb20C1O2 | 34.457 | 10 | −257333.99480 |  | −0.934 | 0.6116 |
| Our DFT code | r2scan | 500 | Sr4Pt12Nb20C1O2 | 34.457 | 10 | −257334.03324 |  | −0.939 | 1.2488 |
| Our DFT code | r2scan | 500 | Sr4Pt12Nb20C1O2 | 34.457 | 10 | −257334.14194 |  | −0.965 | 0.8518 |
| Our DFT code | r2scan | 500 | Sr4Pt12Nb20C1O2 | 34.457 | 10 | −257334.12888 |  | −0.925 | 1.1152 |
| Our DFT code | r2scan | 500 | Sr4Pt12Nb20C1O2 | 34.457 | 10 | −257334.10449 |  | −0.957 | 0.8686 |
| Our DFT code | r2scan | 500 | Sr4Pt12Nb20C1O2 | 34.457 | 10 | −257334.20996 |  | −1.018 | 0.4512 |
| Our DFT code | r2scan | 500 | Sr4Pt12Nb20C1O2 | 34.457 | 10 | −257334.88631 |  | −1.221 | 0.8658 |
| Our DFT code | r2scan | 500 | Sr4Pt12Nb20C1O2 | 34.457 | 10 | −257335.33581 |  | −0.892 | 0.4005 |
| Our DFT code | r2scan | 500 | Sr4Pt12Nb20C1O2 | 34.457 | 10 | −257335.33446 |  | −0.776 | 0.4008 |
| Our DFT code | r2scan | 500 | Sr4Pt12Nb20C1O2 | 34.457 | 10 | −257335.55370 |  | −0.894 | 0.4055 |
| Our DFT code | r2scan | 500 | Sr4Pt12Nb20C1O2 | 34.457 | 10 | −257335.93853 |  | −1.054 | 0.4634 |
| Our DFT code | r2scan | 500 | Sr4Pt12Nb20C1O2 | 34.457 | 10 | −257335.96604 |  | −0.945 | 0.4618 |
| Our DFT code | r2scan | 500 | Sr4Pt12Nb20C1O2 | 34.457 | 10 | −257336.17112 |  | −0.787 | 0.6674 |
| Our DFT code | r2scan | 500 | Sr4Pt12Nb20C1O2 | 34.457 | 10 | −257336.17108 |  | −0.787 | 0.6676 |
| Our DFT code | r2scan | 500 | Sr4Pt12Nb20C1O2 | 34.457 | 10 | −257336.05828 |  | −0.731 | 0.8630 |
| Our DFT code | r2scan | 500 | Sr4Pt12Nb20C1O2 | 34.457 | 10 | −257336.08276 |  | −0.753 | 0.6453 |
| Our DFT code | r2scan | 500 | Sr4Pt12Nb20C1O2 | 34.457 | 10 | −257335.98390 |  | −1.007 | 0.4016 |
| Our DFT code | r2scan | 500 | Sr4Pt12Nb20C1O2 | 34.457 | 10 | −257335.92793 |  | −0.942 | 0.3963 |
| Our DFT code | r2scan | 500 | Sr4Pt12Nb20C1O2 | 34.457 | 10 | −257336.20669 |  | −0.886 | 0.7138 |
| Our DFT code | r2scan | 500 | Sr4Pt12Nb20C1O2 | 34.457 | 10 | −257336.12080 |  | −0.848 | 0.6840 |
| Our DFT code | r2scan | 500 | Sr4Pt12Nb20C1O2 | 34.457 | 10 | −257335.52942 |  | −0.451 | 0.6374 |
| Our DFT code | r2scan | 500 | Sr4Pt12Nb20C1O2 | 34.457 | 22 | −257334.97386 |  | −0.628 | 0.6228 |
| Our DFT code | r2scan | 500 | Sr4Pt12Nb20 | 37.329 | 22 | −255946.44751 |  | −0.889 | 0.4362 |
| Our DFT code | r2scan | 500 | Sr4Pt12Nb20 | 37.329 | 10 | −255946.42294 |  | −0.896 | 0.4614 |
| Our DFT code | r2scan | 500 | Sr4Pt12Nb20C1O2 | 34.457 | 22 | −257336.22201 |  | −0.870 | 0.7343 |
| Our DFT code | r2scan | 500 | Sr4Pt12Nb20 | 37.329 | 10 | −255946.42261 |  | −0.896 | 0.4612 |
| Our DFT code | r2scan | 500 | Sr4Pt12Nb20C1O2 | 34.457 | 22 | −257335.51425 |  | −0.434 | 0.6479 |

Further known sources of error: the slab's atoms that were held still.
